# Carrier masses: VBSO3, polymorph S12

The nominal charges in VBSO3 are V +5, B +3, S -2 and O -2.

Band edges (VASP, r²SCAN+U without spin–orbit coupling; interpolated by BoltzTraP2)
| State | Share that it stands for at 300 K | k-points | Valence top (eV) | Conduction bottom (eV) | Gap (eV) | Fit's miss at held-out points (meV) |
| --- | --- | --- | --- | --- | --- | --- |
| S12 | 1.00 | 76 | 4.294 | 5.389 | 1.095 | 0.8 |

Spins
U − J is 1.9 eV on V d, as fixed by matching HSE06's moment in this compound. The moments were started opposed, as in the lowest of the calculated orders, and the cell ended with 0.0 μB. That state is kept at every temperature.

Effective masses at 300 K and a net doping of 10¹⁷ per cm³, in mₑ (BoltzTraP2; the conductivity mass is the harmonic mean of three perpendicular axes; k and [u v w], a lattice direction within 8°, refer to the cell that was run, which may be oblique and unlike the conventional one, and directions in round brackets are Cartesian in its frame; ± is the largest change with a tenth of the k-points left out)
| State | Carriers | Edge at k | Valleys there, with spin | Band's width (eV) | Conductivity mass | Lightest | Heaviest | Density-of-states mass |
| --- | --- | --- | --- | --- | --- | --- | --- | --- |
| S12 | holes | (0, 0, 0) | 2 | 0.18 | 2.89 ± 0.01 | 1.0 along [1 0 1] | over 30 along [−1 2 1] | 7.6 |
| S12 | electrons | (0, 0, 0) | 2 | 0.09 | over 30 | 13 along [1 0 0] | over 30 along (0.06, 0.93, 0.37) | flat |

The undoped crystal, with the gap for atoms at rest as these bands have it
| State | T (K) | Gap (eV) | N_c (per cm³) | N_v (per cm³) | Carriers of each kind (per cm³) |
| --- | --- | --- | --- | --- | --- |
| S12 | 300 | 1.10 | 1.3×10²¹ | 5.3×10²⁰ | 5.2×10¹¹ |
| S12 | 600 | 1.10 | 2.4×10²¹ | 1.1×10²¹ | 4.0×10¹⁶ |
| S12 | 900 | 1.10 | 3.4×10²¹ | 1.6×10²¹ | 2.0×10¹⁸ |

No mobility from the Boltzmann equation
For holes and electrons: Moments that heat has disordered would scatter the carriers and change their bands, which this calculation leaves out.

The open shells' filling is the one in which this run settled, from one start. If another filling lies lower, the gap could differ, and the masses by far more than their error bars.

Wall time and hardware
VASP, r²SCAN+U, the density and the bands at 76 k-points, with their fit; 48 atoms; 9445 s on 16 CPUs (AMD EPYC)
BoltzTraP2, four fits of the bands with their transport sums; 48 atoms; 15 s on 4 CPUs (AMD EPYC)
BoltzTraP2, one fit with the sums for the Hall factor; 48 atoms; 16 s on 16 CPUs (AMD EPYC)

Further known sources of error: the electrons' incomplete convergence.
